# A shear to the peak of the stress for F2-2: Zn3Ga8Co

Its self-consistent runs, the preliminary ones and those for corrections included. Energies and band edges depend on the cutoff and k-points, and different programs and functionals share no zero
| Program | Functional | Cutoff (eV) | Cell | Å³/atom | k-points | Energy (eV) | Pressure (GPa) | Largest force (eV/Å) |
| --- | --- | --- | --- | --- | --- | --- | --- | --- |
| Our DFT code | r2scan+rvv10 | 500 | Co2Zn6Ga16 | 16.287 | 56 | −90835.39128 | −0.002 | 0.0023 |
| Our DFT code | r2scan+rvv10 | 500 | Co2Zn6Ga16 | 16.287 | 127 | −90835.39711 | 0.003 | 0.0376 |
| Our DFT code | r2scan+rvv10 | 500 | Co2Zn6Ga16 | 16.287 | 99 | −90835.39563 | −0.063 | 0.0012 |
| Our DFT code | r2scan+rvv10 | 500 | Co2Zn6Ga16 | 16.450 | 99 | −90835.37252 | −0.856 | 0.0007 |
| Our DFT code | r2scan+rvv10 | 500 | Co2Zn6Ga16 | 16.450 | 99 | −90835.38171 | −0.879 | 0.0018 |
| Our DFT code | r2scan+rvv10 | 500 | Co2Zn6Ga16 | 16.450 | 99 | −90835.37470 | −0.966 | 0.0012 |
| Our DFT code | r2scan+rvv10 | 500 | Co2Zn6Ga16 | 16.287 | 99 | −90835.39119 | −0.102 | 0.0010 |
| Our DFT code | r2scan+rvv10 | 500 | Co2Zn6Ga16 | 16.287 | 99 | −90835.39296 | −0.039 | 0.0008 |
| Our DFT code | r2scan+rvv10 | 500 | Co2Zn6Ga16 | 16.273 | 99 | −90835.39695 | 0.003 | 0.0006 |
| Our DFT code | r2scan+rvv10 | 500 | Co2Zn6Ga16 | 16.273 | 99 | −90835.39695 | −0.000 | 0.0009 |
| Our DFT code | r2scan+rvv10 | 500 | Co2Zn6Ga16 | 16.231 | 99 | −90835.27759 | 0.183 | 0.0009 |
| Our DFT code | r2scan+rvv10 | 500 | Co2Zn6Ga16 | 16.272 | 99 | −90835.29303 | 0.040 | 0.0009 |
| Our DFT code | r2scan+rvv10 | 500 | Co2Zn6Ga16 | 16.286 | 99 | −90835.29537 | −0.007 | 0.0006 |
| Our DFT code | r2scan+rvv10 | 500 | Co2Zn6Ga16 | 16.287 | 99 | −90835.29552 | −0.013 | 0.0017 |
| Our DFT code | r2scan+rvv10 | 500 | Co2Zn6Ga16 | 16.284 | 99 | −90835.29546 | 0.002 | 0.0016 |
| Our DFT code | r2scan+rvv10 | 500 | Co2Zn6Ga16 | 16.298 | 99 | −90835.12138 | 0.628 | 0.0019 |
| Our DFT code | r2scan+rvv10 | 500 | Co2Zn6Ga16 | 16.360 | 99 | −90835.21032 | 0.271 | 0.0011 |
| Our DFT code | r2scan+rvv10 | 500 | Co2Zn6Ga16 | 16.408 | 99 | −90835.21429 | −0.012 | 0.0007 |
| Our DFT code | r2scan+rvv10 | 500 | Co2Zn6Ga16 | 16.408 | 99 | −90835.21446 | 0.000 | 0.0015 |
| Our DFT code | r2scan+rvv10 | 500 | Co2Zn6Ga16 | 16.408 | 99 | −90835.21446 | 0.001 | 0.0020 |
| Our DFT code | r2scan+rvv10 | 500 | Co2Zn6Ga16 | 16.408 | 99 | −90835.21446 | 0.000 | 0.0019 |
| Our DFT code | r2scan+rvv10 | 500 | Co2Zn6Ga16 | 16.279 | 99 | −90835.35548 | −0.016 | 0.0016 |
| Our DFT code | r2scan+rvv10 | 500 | Co2Zn6Ga16 | 16.278 | 99 | −90835.35581 | −0.012 | 0.0004 |
| Our DFT code | r2scan+rvv10 | 500 | Co2Zn6Ga16 | 16.273 | 99 | −90835.35589 | −0.002 | 0.0007 |
| Our DFT code | r2scan+rvv10 | 500 | Co2Zn6Ga16 | 16.268 | 99 | −90835.35574 | 0.007 | 0.0024 |
| Our DFT code | r2scan+rvv10 | 500 | Co2Zn6Ga16 | 16.270 | 99 | −90835.35587 | 0.000 | 0.0013 |
| Our DFT code | r2scan+rvv10 | 500 | Co2Zn6Ga16 | 16.291 | 99 | −90835.17581 | 0.239 | 0.0017 |
| Our DFT code | r2scan+rvv10 | 500 | Co2Zn6Ga16 | 16.324 | 99 | −90835.19657 | 0.141 | 0.0007 |
| Our DFT code | r2scan+rvv10 | 500 | Co2Zn6Ga16 | 16.398 | 99 | −90835.18935 | 0.104 | 0.0015 |
| Our DFT code | r2scan+rvv10 | 500 | Co2Zn6Ga16 | 16.410 | 99 | −90835.20181 | 0.057 | 0.0008 |
| Our DFT code | r2scan+rvv10 | 500 | Co2Zn6Ga16 | 16.511 | 99 | −90835.20063 | −0.335 | 0.0010 |
| Our DFT code | r2scan+rvv10 | 500 | Co2Zn6Ga16 | 16.433 | 99 | −90835.21016 | −0.005 | 0.0012 |
| Our DFT code | r2scan+rvv10 | 500 | Co2Zn6Ga16 | 16.433 | 99 | −90835.21025 | −0.003 | 0.0013 |
| Our DFT code | r2scan+rvv10 | 500 | Co2Zn6Ga16 | 16.277 | 99 | −90835.32871 | 0.008 | 0.0004 |
| Our DFT code | r2scan+rvv10 | 500 | Co2Zn6Ga16 | 16.283 | 99 | −90835.32943 | −0.003 | 0.0006 |
| Our DFT code | r2scan+rvv10 | 500 | Co2Zn6Ga16 | 16.283 | 99 | −90835.32945 | −0.002 | 0.0025 |
| Our DFT code | r2scan+rvv10 | 500 | Co2Zn6Ga16 | 16.293 | 99 | −90835.23709 | 0.073 | 0.0018 |
| Our DFT code | r2scan+rvv10 | 500 | Co2Zn6Ga16 | 16.300 | 99 | −90835.23772 | 0.012 | 0.0015 |
| Our DFT code | r2scan+rvv10 | 500 | Co2Zn6Ga16 | 16.303 | 99 | −90835.23753 | 0.007 | 0.0016 |
| Our DFT code | r2scan+rvv10 | 500 | Co2Zn6Ga16 | 16.318 | 99 | −90835.23710 | 0.006 | 0.0018 |
| Our DFT code | r2scan+rvv10 | 500 | Co2Zn6Ga16 | 16.376 | 99 | −90835.21832 | −0.118 | 0.0006 |
| Our DFT code | r2scan+rvv10 | 500 | Co2Zn6Ga16 | 16.323 | 99 | −90835.23720 | 0.001 | 0.0022 |
| Our DFT code | r2scan+rvv10 | 500 | Co2Zn6Ga16 | 16.324 | 99 | −90835.23730 | 0.003 | 0.0016 |
| Our DFT code | r2scan+rvv10 | 500 | Co2Zn6Ga16 | 16.332 | 99 | −90835.23759 | 0.000 | 0.0016 |
